# A search under pressure: Zn4Cu5Si2

DFT here is VASP in r²SCAN+rVV10.

S1 at 5 GPa, as DFT relaxed it:
P2/m; a 5.803, b 5.486, c 8.451, α 90.0, β 90.1, γ 90.0
Zn 2n 0.823 0.500 0.380
Zn 2m 0.214 0.000 0.349
Zn 2n 0.278 0.500 0.011
Zn 2m 0.723 0.000 0.989
Si 2n 0.755 0.500 0.674
Si 2m 0.221 0.000 0.651
Cu 4o 0.473 0.748 0.800
Cu 2l 0.500 0.254 0.500
Cu 4o 0.985 0.252 0.159
Zn has 8 to 12 neighbours at 2.49–2.88 Å; Cu has 12 neighbours at 2.37–2.79 Å; Si has 8 or 9 neighbours at 2.37–2.66 Å.

VASP's OSZICAR for S1 at 5 GPa, and the stress from its OUTCAR, to which the script adds a correction for the finite basis (the Pulay stress):
       N       E                     dE             d eps       ncg     rms          rms(c)
DAV:   1    -0.210849108764E+03   -0.21085E+03   -0.13259E+01 26984   0.324E+01    0.143E+01
DAV:   2    -0.210128802952E+03    0.72031E+00   -0.17391E+01 23392   0.563E+01    0.106E+01
DAV:   3    -0.209226372405E+03    0.90243E+00   -0.38096E+00 23832   0.321E+01    0.190E+00
DAV:   4    -0.209247300573E+03   -0.20928E-01   -0.25912E-01 25352   0.848E+00    0.156E+00
DAV:   5    -0.209248610043E+03   -0.13095E-02   -0.52575E-02 22958   0.439E+00    0.854E-01
DAV:   6    -0.209248394012E+03    0.21603E-03   -0.21994E-02 23328   0.251E+00    0.279E-01
DAV:   7    -0.209248487109E+03   -0.93096E-04   -0.71314E-03 23928   0.174E+00    0.141E-01
DAV:   8    -0.209248554874E+03   -0.67765E-04   -0.11872E-03 22352   0.470E-01    0.127E-01
DAV:   9    -0.209248557035E+03   -0.21615E-05   -0.26513E-04 24552   0.176E-01    0.928E-02
DAV:  10    -0.209248554378E+03    0.26573E-05   -0.38844E-05 18208   0.172E-01
   1 F= -.20924855E+03 E0= -.20923959E+03  d E =-.179262E-01
  in kB      48.04410    52.55338    40.79119     0.00000     0.00000     0.93613
  external pressure =       47.13 kB  Pullay stress =        0.00 kB

S2 at 5 GPa, as DFT relaxed it:
Pccm; a 5.771, b 8.402, c 5.564, α 90.0, β 90.0, γ 90.0
Zn 4q 0.696 0.136 0.000
Zn 4q 0.225 0.500 0.000
Si 4q 0.735 0.835 0.000
Cu 4k 0.000 0.699 0.750
Cu 2e 0.000 0.000 0.250
Cu 4l 0.500 0.340 0.250
Zn has 8 or 11 neighbours at 2.48–2.78 Å; Cu has 12 or 13 neighbours at 2.36–2.90 Å; Si has 8 neighbours at 2.36–2.53 Å.

VASP's OSZICAR for S2 at 5 GPa, and the stress from its OUTCAR, to which the script adds a correction for the finite basis (the Pulay stress):
       N       E                     dE             d eps       ncg     rms          rms(c)
DAV:   1    -0.210758597963E+03   -0.21076E+03   -0.12772E+01 22920   0.317E+01    0.141E+01
DAV:   2    -0.210081219680E+03    0.67738E+00   -0.16498E+01 19648   0.530E+01    0.103E+01
DAV:   3    -0.209241273365E+03    0.83995E+00   -0.35940E+00 20316   0.305E+01    0.186E+00
DAV:   4    -0.209259665588E+03   -0.18392E-01   -0.23577E-01 21760   0.759E+00    0.153E+00
DAV:   5    -0.209261449913E+03   -0.17843E-02   -0.46998E-02 18824   0.359E+00    0.834E-01
DAV:   6    -0.209260816857E+03    0.63306E-03   -0.22044E-02 20584   0.248E+00    0.242E-01
DAV:   7    -0.209260959497E+03   -0.14264E-03   -0.51906E-03 22024   0.899E-01    0.139E-01
DAV:   8    -0.209261008167E+03   -0.48671E-04   -0.88727E-04 20824   0.295E-01    0.125E-01
DAV:   9    -0.209260979411E+03    0.28756E-04   -0.24211E-04 18128   0.188E-01    0.246E-02
DAV:  10    -0.209261011197E+03   -0.31786E-04   -0.56810E-05 17144   0.159E-01    0.295E-02
DAV:  11    -0.209261010378E+03    0.81923E-06   -0.80416E-06  8496   0.777E-02
   1 F= -.20926101E+03 E0= -.20925470E+03  d E =-.126166E-01
  in kB      44.52739    44.10394    44.54642     0.00000     0.00000     0.00000
  external pressure =       44.39 kB  Pullay stress =        0.00 kB

S3 at 5 GPa, as DFT relaxed it:
C2/m; a 16.947, b 5.458, c 5.811, α 90.0, β 90.2, γ 90.0
Zn 4i 0.422 0.000 0.217
Zn 4i 0.441 0.500 0.826
Zn 4i 0.245 0.000 0.719
Zn 4i 0.242 0.500 0.723
Si 4i 0.087 0.000 0.753
Si 4i 0.074 0.500 0.217
Cu 4h 0.000 0.248 0.500
Cu 8j 0.351 0.255 0.531
Cu 8j 0.171 0.755 0.017
Zn has 9 to 12 neighbours at 2.49–2.85 Å; Cu has 12 neighbours at 2.37–2.78 Å; Si has 8 or 9 neighbours at 2.37–2.68 Å.

VASP's OSZICAR for S3 at 5 GPa, and the stress from its OUTCAR, to which the script adds a correction for the finite basis (the Pulay stress):
       N       E                     dE             d eps       ncg     rms          rms(c)
DAV:   1    -0.210791155409E+03   -0.21079E+03   -0.13200E+01 41240   0.321E+01    0.144E+01
DAV:   2    -0.210068866188E+03    0.72229E+00   -0.17370E+01 35420   0.558E+01    0.106E+01
DAV:   3    -0.209163439358E+03    0.90543E+00   -0.38096E+00 36540   0.324E+01    0.195E+00
DAV:   4    -0.209184780688E+03   -0.21341E-01   -0.28104E-01 38792   0.849E+00    0.162E+00
DAV:   5    -0.209185689480E+03   -0.90879E-03   -0.51147E-02 36520   0.423E+00    0.892E-01
DAV:   6    -0.209185927797E+03   -0.23832E-03   -0.22557E-02 34736   0.242E+00    0.351E-01
DAV:   7    -0.209185890334E+03    0.37463E-04   -0.81267E-03 36328   0.186E+00    0.145E-01
DAV:   8    -0.209185964175E+03   -0.73841E-04   -0.14232E-03 37120   0.531E-01    0.139E-01
DAV:   9    -0.209185959589E+03    0.45862E-05   -0.22182E-04 37576   0.169E-01    0.110E-01
DAV:  10    -0.209185944932E+03    0.14657E-04   -0.46086E-05 27568   0.186E-01    0.634E-02
DAV:  11    -0.209185942806E+03    0.21259E-05   -0.11390E-04 33800   0.200E-01    0.124E-02
DAV:  12    -0.209185940757E+03    0.20492E-05   -0.14342E-05 16672   0.465E-02
   1 F= -.20918594E+03 E0= -.20917830E+03  d E =-.152795E-01
  in kB      36.46793    48.07179    40.93538     0.00000     0.00000    -1.03053
  external pressure =       41.83 kB  Pullay stress =        0.00 kB

Zn8Cu5 at 5 GPa, as DFT relaxed it:
I-43m; a 8.602, b 8.602, c 8.602, α 90.0, β 90.0, γ 90.0
Zn 8c 0.110 0.110 0.110
Zn 24g 0.034 0.314 0.314
Cu 8c 0.328 0.328 0.328
Cu 12e 0.000 0.000 0.644
Zn has 11 or 12 neighbours at 2.46–2.74 Å; Cu has 12 or 13 neighbours at 2.46–2.74 Å.

VASP's OSZICAR for Zn8Cu5 at 5 GPa, and the stress from its OUTCAR, to which the script adds a correction for the finite basis (the Pulay stress):
       N       E                     dE             d eps       ncg     rms          rms(c)
DAV:   1    -0.245592144588E+03   -0.24559E+03   -0.11224E+01  9352   0.288E+01    0.112E+01
DAV:   2    -0.245090797443E+03    0.50135E+00   -0.11224E+01  7896   0.384E+01    0.854E+00
DAV:   3    -0.244489628903E+03    0.60117E+00   -0.23444E+00  9304   0.207E+01    0.168E+00
DAV:   4    -0.244503153413E+03   -0.13525E-01   -0.33167E-01  8568   0.611E+00    0.909E-01
DAV:   5    -0.244505709719E+03   -0.25563E-02   -0.67174E-02  9672   0.209E+00    0.267E-01
DAV:   6    -0.244505839709E+03   -0.12999E-03   -0.70329E-03 11008   0.933E-01    0.222E-01
DAV:   7    -0.244505953964E+03   -0.11425E-03   -0.51078E-03  8912   0.879E-01    0.178E-01
DAV:   8    -0.244505934081E+03    0.19883E-04   -0.28004E-04  8336   0.216E-01    0.913E-02
DAV:   9    -0.244505822738E+03    0.11134E-03   -0.27829E-04 10000   0.262E-01    0.730E-02
DAV:  10    -0.244505827317E+03   -0.45795E-05   -0.41630E-05  5792   0.149E-01
   1 F= -.24450583E+03 E0= -.24449290E+03  d E =-.258644E-01
  in kB      40.52376    40.52376    40.52376     0.00000     0.00000    -0.00000
  external pressure =       40.52 kB  Pullay stress =        0.00 kB

Cu3Si at 5 GPa, as DFT relaxed it:
Pmmn (origin choice 1); a 4.048, b 5.073, c 4.355, α 90.0, β 90.0, γ 90.0
Si 2a 0.500 0.500 0.821
Cu 2b 0.000 0.500 0.156
Cu 4e 0.500 0.751 0.333
Cu has 12 neighbours at 2.47–2.57 Å; Si has 12 neighbours at 2.47–2.57 Å.

VASP's OSZICAR for Cu3Si at 5 GPa, and the stress from its OUTCAR, to which the script adds a correction for the finite basis (the Pulay stress):
       N       E                     dE             d eps       ncg     rms          rms(c)
DAV:   1    -0.815199442773E+02   -0.81520E+02   -0.26431E+00 13832   0.177E+01    0.693E+00
DAV:   2    -0.813560505929E+02    0.16389E+00   -0.24557E+00 12688   0.280E+01    0.379E+00
DAV:   3    -0.812562140433E+02    0.99837E-01   -0.45869E-01 12144   0.164E+01    0.153E+00
DAV:   4    -0.812532276515E+02    0.29864E-02   -0.69793E-02 13128   0.706E+00    0.967E-01
DAV:   5    -0.812544750142E+02   -0.12474E-02   -0.16049E-02 13544   0.123E+00    0.448E-01
DAV:   6    -0.812540334897E+02    0.44152E-03   -0.65964E-04 18712   0.663E-01    0.236E-01
DAV:   7    -0.812540153402E+02    0.18150E-04   -0.49036E-04 12576   0.247E-01    0.115E-01
DAV:   8    -0.812539966070E+02    0.18733E-04   -0.90678E-05 13184   0.221E-01    0.349E-02
DAV:   9    -0.812539994268E+02   -0.28198E-05   -0.53099E-05 11484   0.773E-02    0.858E-03
DAV:  10    -0.812539992406E+02    0.18628E-06   -0.50586E-06  7264   0.315E-02
   1 F= -.81253999E+02 E0= -.81248910E+02  d E =-.101775E-01
  in kB      34.25226    33.66354    46.60134     0.00000     0.00000     0.00000
  external pressure =       38.17 kB  Pullay stress =        0.00 kB

Si at 5 GPa, as DFT relaxed it:
Fd-3m (origin choice 1); a 5.351, b 5.351, c 5.351, α 90.0, β 90.0, γ 90.0
Si 8a 0.250 0.250 0.250
Si has 4 neighbours at 2.32 Å.

VASP's OSZICAR for Si at 5 GPa, and the stress from its OUTCAR, to which the script adds a correction for the finite basis (the Pulay stress):
       N       E                     dE             d eps       ncg     rms          rms(c)
DAV:   1    -0.173776992607E+02   -0.17378E+02   -0.32282E-01  3840   0.150E+00    0.253E+00
DAV:   2    -0.173783764929E+02   -0.67723E-03   -0.31459E-03  5040   0.167E-01    0.171E+00
DAV:   3    -0.173782309243E+02    0.14557E-03   -0.12449E-04  3936   0.361E-02    0.368E-01
DAV:   4    -0.173782673530E+02   -0.36429E-04   -0.31941E-06  4928   0.598E-03    0.258E-02
DAV:   5    -0.173782691475E+02   -0.17944E-05   -0.62454E-07  4432   0.235E-03    0.406E-03
DAV:   6    -0.173782692431E+02   -0.95609E-07   -0.24465E-08  3584   0.485E-04
   1 F= -.17378269E+02 E0= -.17378269E+02  d E =-.347890E-08
  in kB      48.90812    48.90812    48.90812     0.00000     0.00000    -0.00000
  external pressure =       48.91 kB  Pullay stress =        0.00 kB
